# Searches of neighbouring compositions: CuBPbBr7

DFT here is VASP in r²SCAN+rVV10. “The potential” is a learned interatomic potential.

Cu2B2PbBr12, as DFT relaxed it:
P1; a 4.144, b 14.690, c 16.924, α 98.7, β 95.8, γ 92.0
Cu 0.188 0.293 0.160
Cu 0.651 0.440 0.317
Cu 0.555 0.734 0.632
Cu 0.113 0.585 0.472
B 0.324 0.739 0.069
B 0.693 0.425 0.852
B 0.051 0.223 0.566
B 0.234 0.942 0.365
Pb 0.622 0.136 0.978
Pb 0.097 0.896 0.814
Br 0.614 0.489 0.954
Br 0.254 0.312 0.305
Br 0.583 0.846 0.117
Br 0.189 0.598 0.617
Br 0.582 0.296 0.822
Br 0.886 0.489 0.778
Br 0.036 0.571 0.327
Br 0.578 0.424 0.173
Br 0.242 0.644 0.130
Br 0.139 0.290 0.016
Br 0.107 0.998 0.996
Br 0.149 0.723 0.959
Br 0.398 0.972 0.475
Br 0.581 0.739 0.777
Br 0.298 0.336 0.605
Br 0.764 0.170 0.153
Br 0.998 0.828 0.327
Br 0.303 0.026 0.292
Br 0.604 0.035 0.793
Br 0.971 0.857 0.639
Br 0.977 0.139 0.638
Br 0.509 0.713 0.487
Br 0.718 0.458 0.461
Br 0.880 0.196 0.457
Cu has 4 Br at 2.40–2.45 Å; B has 3 Br at 1.89–1.91 Å; Pb has 6 Br at 2.92–3.25 Å.

The relaxation of Cu2B2PbBr12 on the coarser k-mesh, printed by the script:
step   energy/eV  volume/Å³  force/(eV/Å)  pressure/GPa  cycles
   1  -515.72901    998.599        0.1905          0.52      23
   2  -515.73807   1018.695        0.1865         0.192      24
   3  -515.76078   1012.005        0.0369         0.017      13

VASP's OSZICAR for Cu2B2PbBr12, on the final 6×2×2 k-mesh:
       N       E                     dE             d eps       ncg     rms          rms(c)
DAV:   1     0.254374740722E+04    0.25437E+04   -0.11269E+05 11280   0.162E+03
DAV:   2     0.960480708956E+02   -0.24477E+04   -0.22742E+04 12672   0.430E+02
DAV:   3    -0.517457953740E+03   -0.61351E+03   -0.58300E+03 18152   0.251E+02
DAV:   4    -0.576493652019E+03   -0.59036E+02   -0.57717E+02 18184   0.989E+01
DAV:   5    -0.579702020677E+03   -0.32084E+01   -0.31769E+01 18944   0.230E+01
DAV:   6    -0.579865854044E+03   -0.16383E+00   -0.16293E+00 17032   0.564E+00    0.228E+01
DAV:   7    -0.515861414381E+03    0.64004E+02   -0.70265E+01 14768   0.559E+01    0.264E+01
DAV:   8    -0.516253741575E+03   -0.39233E+00   -0.75278E+00 16392   0.136E+01    0.195E+01
DAV:   9    -0.515826774265E+03    0.42697E+00   -0.12890E+00 16040   0.107E+01    0.953E+00
DAV:  10    -0.515780282707E+03    0.46492E-01   -0.14354E+00 17032   0.444E+00    0.412E+00
DAV:  11    -0.515811402802E+03   -0.31120E-01   -0.36263E-01 18536   0.635E+00    0.119E+00
DAV:  12    -0.515814758214E+03   -0.33554E-02   -0.13857E-01 15192   0.208E+00    0.723E-01
DAV:  13    -0.515813208530E+03    0.15497E-02   -0.37724E-02 19040   0.143E+00    0.424E-01
DAV:  14    -0.515817784505E+03   -0.45760E-02   -0.10021E-02 15392   0.652E-01    0.264E-01
DAV:  15    -0.515817940895E+03   -0.15639E-03   -0.48921E-03 17600   0.280E-01    0.139E-01
DAV:  16    -0.515817896454E+03    0.44441E-04   -0.16744E-03 19032   0.189E-01    0.704E-02
DAV:  17    -0.515817728390E+03    0.16806E-03   -0.34046E-04 17312   0.116E-01    0.520E-02
DAV:  18    -0.515817564843E+03    0.16355E-03   -0.26924E-04 17744   0.744E-02    0.318E-02
DAV:  19    -0.515817524035E+03    0.40808E-04   -0.15535E-04 17960   0.476E-02    0.182E-02
DAV:  20    -0.515817488127E+03    0.35908E-04   -0.15027E-05  9536   0.427E-02    0.124E-02
DAV:  21    -0.515817474280E+03    0.13847E-04   -0.82190E-05 13680   0.334E-02    0.857E-03
DAV:  22    -0.515817476092E+03   -0.18113E-05   -0.48238E-05 12040   0.224E-02
   1 F= -.51581748E+03 E0= -.51581748E+03  d E =-.794735E-30  mag=     4.0000

CuB2PbBr10, as DFT relaxed it:
P1; a 4.164, b 13.609, c 15.394, α 100.5, β 95.9, γ 91.6
Cu 0.183 0.631 0.012
Cu 0.494 0.860 0.989
B 0.986 0.865 0.372
B 0.858 0.153 0.643
B 0.817 0.339 0.359
B 0.691 0.628 0.630
Pb 0.618 0.398 0.048
Pb 0.058 0.094 0.954
Br 0.117 0.868 0.494
Br 0.605 0.127 0.531
Br 0.729 0.755 0.303
Br 0.015 0.285 0.696
Br 0.107 0.974 0.319
Br 0.951 0.045 0.704
Br 0.167 0.801 0.090
Br 0.551 0.226 0.893
Br 0.604 0.023 0.083
Br 0.519 0.928 0.856
Br 0.071 0.366 0.471
Br 0.559 0.626 0.508
Br 0.661 0.207 0.306
Br 0.948 0.738 0.699
Br 0.721 0.447 0.298
Br 0.572 0.518 0.683
Br 0.124 0.266 0.109
Br 0.510 0.690 0.911
Br 0.157 0.564 0.145
Br 0.071 0.468 0.918
Cu has 4 Br at 2.39–2.42 Å; B has 3 Br at 1.89–1.91 Å; Pb has 7 Br at 3.00–3.26 Å.

The relaxation of CuB2PbBr10 on the coarser k-mesh, printed by the script:
step   energy/eV  volume/Å³  force/(eV/Å)  pressure/GPa  cycles
   1  -440.01641    837.222        0.1214         0.489      22
   2  -440.02466     854.07        0.1212         0.262      15
   3  -440.03953    852.048        0.0216         0.001      13

VASP's OSZICAR for CuB2PbBr10, on the final 6×2×2 k-mesh:
       N       E                     dE             d eps       ncg     rms          rms(c)
DAV:   1     0.206553534063E+04    0.20655E+04   -0.90769E+04  9256   0.161E+03
DAV:   2     0.718998963575E+02   -0.19936E+04   -0.18438E+04 10192   0.426E+02
DAV:   3    -0.440337972592E+03   -0.51224E+03   -0.48861E+03 14696   0.253E+02
DAV:   4    -0.487941536458E+03   -0.47604E+02   -0.46714E+02 14928   0.932E+01
DAV:   5    -0.489813153155E+03   -0.18716E+01   -0.18568E+01 15056   0.190E+01
DAV:   6    -0.489900585396E+03   -0.87432E-01   -0.87117E-01 14024   0.429E+00    0.173E+01
DAV:   7    -0.440328480184E+03    0.49572E+02   -0.39488E+01 12248   0.474E+01    0.205E+01
DAV:   8    -0.440474020716E+03   -0.14554E+00   -0.48993E+00 13280   0.131E+01    0.149E+01
DAV:   9    -0.440045481498E+03    0.42854E+00   -0.11814E+00 13224   0.125E+01    0.633E+00
DAV:  10    -0.440029157417E+03    0.16324E-01   -0.13665E+00 13400   0.481E+00    0.286E+00
DAV:  11    -0.440052303772E+03   -0.23146E-01   -0.27140E-01 15112   0.586E+00    0.113E+00
DAV:  12    -0.440053694523E+03   -0.13908E-02   -0.10261E-01 12472   0.173E+00    0.627E-01
DAV:  13    -0.440055614312E+03   -0.19198E-02   -0.32315E-02 15024   0.134E+00    0.346E-01
DAV:  14    -0.440058998312E+03   -0.33840E-02   -0.67662E-03 12448   0.639E-01    0.205E-01
DAV:  15    -0.440059336221E+03   -0.33791E-03   -0.38598E-03 14496   0.339E-01    0.700E-02
DAV:  16    -0.440059295501E+03    0.40720E-04   -0.94887E-04 14416   0.137E-01    0.495E-02
DAV:  17    -0.440059085619E+03    0.20988E-03   -0.16566E-04 12464   0.964E-02    0.317E-02
DAV:  18    -0.440058964403E+03    0.12122E-03   -0.25720E-04 12768   0.685E-02    0.257E-02
DAV:  19    -0.440058920320E+03    0.44083E-04   -0.11763E-04 13424   0.556E-02    0.180E-02
DAV:  20    -0.440058889467E+03    0.30853E-04   -0.41798E-05 10360   0.643E-02    0.106E-02
DAV:  21    -0.440058892406E+03   -0.29395E-05   -0.14173E-04 12568   0.362E-02    0.856E-03
DAV:  22    -0.440058891015E+03    0.13911E-05   -0.17461E-05  7472   0.212E-02
   1 F= -.44005889E+03 E0= -.44005889E+03  d E =-.940652-100  mag=     2.0000

CuB2Pb2Br12, as DFT relaxed it:
P1; a 4.156, b 10.753, c 12.613, α 69.8, β 86.8, γ 80.5
Cu 0.301 0.421 0.193
B 0.951 0.140 0.740
B 0.652 0.703 0.645
Pb 0.633 0.714 0.250
Pb 0.970 0.129 0.136
Br 0.595 0.581 0.570
Br 0.550 0.978 0.056
Br 0.073 0.953 0.812
Br 0.211 0.473 0.364
Br 0.422 0.184 0.303
Br 0.771 0.209 0.592
Br 0.833 0.634 0.793
Br 0.007 0.262 0.816
Br 0.530 0.890 0.573
Br 0.392 0.370 0.022
Br 0.181 0.659 0.082
Br 0.053 0.865 0.329
Cu has 4 Br at 2.40–2.43 Å; B has 3 Br at 1.89–1.91 Å; Pb has 7 Br at 2.99–3.24 Å.

The relaxation of CuB2Pb2Br12 on the coarser k-mesh, printed by the script:
step   energy/eV  volume/Å³  force/(eV/Å)  pressure/GPa  cycles
   1  -304.71717    512.804        0.1273         0.594      21
   2  -304.72354    523.121        0.1281         0.334      17
   3  -304.73416    521.721        0.0123         0.018      13

VASP's OSZICAR for CuB2Pb2Br12, on the final 6×3×2 k-mesh:
       N       E                     dE             d eps       ncg     rms          rms(c)
DAV:   1     0.142393885901E+04    0.14239E+04   -0.60959E+04  8448   0.166E+03
DAV:   2     0.320514168319E+02   -0.13919E+04   -0.12861E+04  8594   0.471E+02
DAV:   3    -0.305961971979E+03   -0.33801E+03   -0.32254E+03 12128   0.262E+02
DAV:   4    -0.335758102203E+03   -0.29796E+02   -0.29360E+02 12280   0.849E+01
DAV:   5    -0.336614300388E+03   -0.85620E+00   -0.85072E+00 11960   0.167E+01
DAV:   6    -0.336654219698E+03   -0.39919E-01   -0.39808E-01 11840   0.328E+00    0.128E+01
DAV:   7    -0.305081208248E+03    0.31573E+02   -0.22829E+01  9960   0.463E+01    0.152E+01
DAV:   8    -0.305038759135E+03    0.42449E-01   -0.25361E+00 11120   0.114E+01    0.107E+01
DAV:   9    -0.304720993245E+03    0.31777E+00   -0.86010E-01 11360   0.114E+01    0.422E+00
DAV:  10    -0.304716275988E+03    0.47173E-02   -0.86209E-01 11392   0.492E+00    0.200E+00
DAV:  11    -0.304732467158E+03   -0.16191E-01   -0.13295E-01 11656   0.449E+00    0.914E-01
DAV:  12    -0.304734518745E+03   -0.20516E-02   -0.52148E-02 10512   0.147E+00    0.464E-01
DAV:  13    -0.304736386165E+03   -0.18674E-02   -0.20125E-02 12160   0.119E+00    0.280E-01
DAV:  14    -0.304737753278E+03   -0.13671E-02   -0.37706E-03 10968   0.613E-01    0.166E-01
DAV:  15    -0.304737910303E+03   -0.15702E-03   -0.16202E-03 11960   0.329E-01    0.532E-02
DAV:  16    -0.304737935348E+03   -0.25045E-04   -0.47957E-04 10352   0.103E-01    0.401E-02
DAV:  17    -0.304737902666E+03    0.32682E-04   -0.73065E-05 10992   0.527E-02    0.226E-02
DAV:  18    -0.304737873352E+03    0.29313E-04   -0.89679E-05  9920   0.664E-02    0.175E-02
DAV:  19    -0.304737868030E+03    0.53217E-05   -0.46742E-05  9424   0.449E-02    0.124E-02
DAV:  20    -0.304737865232E+03    0.27986E-05   -0.16476E-05  7512   0.281E-02
   1 F= -.30473787E+03 E0= -.30473787E+03  d E =-.705988E-39  mag=     1.0000

Cu2BPbBr9, as DFT relaxed it:
P1; a 6.197, b 6.409, c 20.857, α 97.0, β 92.8, γ 112.7
Cu 0.686 0.739 0.876
Cu 0.624 0.365 0.438
Cu 0.958 0.031 0.438
Cu 0.284 0.691 0.436
B 0.576 0.177 0.170
B 0.416 0.183 0.675
Pb 0.882 0.712 0.095
Pb 0.080 0.377 0.917
Br 0.892 0.004 0.808
Br 0.558 0.361 0.907
Br 0.310 0.695 0.830
Br 0.211 0.937 0.365
Br 0.542 0.601 0.365
Br 0.884 0.274 0.368
Br 0.246 0.154 0.185
Br 0.823 0.480 0.217
Br 0.625 0.921 0.205
Br 0.697 0.451 0.698
Br 0.424 0.888 0.665
Br 0.126 0.214 0.661
Br 0.698 0.121 0.510
Br 0.366 0.455 0.509
Br 0.029 0.783 0.508
Br 0.249 0.563 0.062
Br 0.989 0.910 0.967
Br 0.613 0.171 0.073
Cu has 4 Br at 2.37–2.44 Å; B has 3 or 4 Br at 1.89–2.05 Å; Pb has 6 Br at 2.87–3.29 Å.

The relaxation of Cu2BPbBr9 on the coarser k-mesh, printed by the script:
step   energy/eV  volume/Å³  force/(eV/Å)  pressure/GPa  cycles
   1  -417.96298    747.046         0.254         0.612      23
   2  -417.96584    762.079        0.2541         0.352      15
   3  -417.99864    755.668        0.0427         0.029      14
   4   -417.9994     754.55        0.0276          0.03      13

VASP's OSZICAR for Cu2BPbBr9, on the final 4×4×1 k-mesh:
       N       E                     dE             d eps       ncg     rms          rms(c)
DAV:   1     0.230078588703E+04    0.23008E+04   -0.92646E+04  5856   0.169E+03
DAV:   2     0.126379156709E+03   -0.21744E+04   -0.20314E+04  6480   0.486E+02
DAV:   3    -0.411063147443E+03   -0.53744E+03   -0.50708E+03  8936   0.271E+02
DAV:   4    -0.468523642590E+03   -0.57460E+02   -0.56169E+02  9160   0.109E+02
DAV:   5    -0.471528582916E+03   -0.30049E+01   -0.29721E+01  9520   0.254E+01
DAV:   6    -0.471688346414E+03   -0.15976E+00   -0.15899E+00  8624   0.624E+00    0.225E+01
DAV:   7    -0.418068101471E+03    0.53620E+02   -0.67356E+01  7368   0.655E+01    0.268E+01
DAV:   8    -0.418482024333E+03   -0.41392E+00   -0.77469E+00  8272   0.165E+01    0.197E+01
DAV:   9    -0.418092767289E+03    0.38926E+00   -0.11753E+00  8088   0.121E+01    0.102E+01
DAV:  10    -0.417980707957E+03    0.11206E+00   -0.12451E+00  8784   0.503E+00    0.489E+00
DAV:  11    -0.417986594973E+03   -0.58870E-02   -0.38611E-01  9560   0.694E+00    0.148E+00
DAV:  12    -0.417999844644E+03   -0.13250E-01   -0.11939E-01  7624   0.282E+00    0.721E-01
DAV:  13    -0.417999268756E+03    0.57589E-03   -0.32308E-02  9944   0.120E+00    0.483E-01
DAV:  14    -0.418002762246E+03   -0.34935E-02   -0.66356E-03  7720   0.597E-01    0.245E-01
DAV:  15    -0.418003683423E+03   -0.92118E-03   -0.39235E-03  8600   0.331E-01    0.986E-02
DAV:  16    -0.418003818449E+03   -0.13503E-03   -0.10541E-03  9680   0.185E-01    0.647E-02
DAV:  17    -0.418003838313E+03   -0.19864E-04   -0.17645E-04  7328   0.941E-02    0.420E-02
DAV:  18    -0.418003831304E+03    0.70088E-05   -0.86880E-05  8400   0.630E-02    0.208E-02
DAV:  19    -0.418003822741E+03    0.85631E-05   -0.95793E-05  7680   0.452E-02    0.114E-02
DAV:  20    -0.418003815361E+03    0.73803E-05   -0.23211E-05  5656   0.347E-02
   1 F= -.41800382E+03 E0= -.41800382E+03  d E =-.308847E-14  mag=     4.0003

The lowest states of the two searches for CuB2Pb2Br12, in the potential:
group  atoms  Å³/atom  meV/atom
P-1       17    30.16       0.0
P-1       17    30.16       0.0
P21/c     34    30.10       0.2
P1        34    31.54       1.2
P1        34    30.47       1.3
P1        34    30.22       1.4
P1        34    31.47       2.0
P-1       17    30.82       2.1
P1        17    30.81       2.1
P1        34    30.91       2.1
P1        17    30.80       2.2
P1        34    30.43       2.7

The lowest of them:
P1; a 4.130, b 10.694, c 12.551, α 69.7, β 86.9, γ 80.5
Cu 0.301 0.421 0.193
B 0.951 0.141 0.740
B 0.653 0.702 0.645
Pb 0.634 0.715 0.247
Pb 0.969 0.128 0.138
Br 0.595 0.580 0.570
Br 0.549 0.979 0.056
Br 0.072 0.953 0.813
Br 0.212 0.474 0.363
Br 0.422 0.183 0.305
Br 0.771 0.210 0.591
Br 0.830 0.633 0.794
Br 0.007 0.263 0.815
Br 0.534 0.890 0.572
Br 0.391 0.369 0.022
Br 0.181 0.660 0.081
Br 0.054 0.864 0.329
Cu has 4 Br at 2.39–2.43 Å; B has 3 Br at 1.88–1.90 Å; Pb has 7 Br at 2.97–3.23 Å.

The lowest states of the two searches for Cu2B2PbBr12, in the potential:
group  atoms  Å³/atom  meV/atom
P1        34    29.37       0.0
P1        34    29.39       0.3
P1        34    29.38       0.5
P1        34    29.51       1.1
P1        34    29.52       1.3
P1        34    29.54       1.9
P1        34    29.60       1.9
P1        34    29.41       2.0
P1        34    29.58       2.1
P1        34    28.86       2.1
P1        34    29.48       2.3
P1        34    29.42       2.8

The lowest of them:
P1; a 4.101, b 14.651, c 16.931, α 98.9, β 95.7, γ 92.2
Cu 0.189 0.294 0.160
Cu 0.653 0.441 0.317
Cu 0.558 0.733 0.632
Cu 0.110 0.586 0.472
B 0.322 0.739 0.069
B 0.693 0.425 0.853
B 0.048 0.223 0.567
B 0.234 0.942 0.364
Pb 0.630 0.135 0.980
Pb 0.092 0.897 0.811
Br 0.624 0.487 0.955
Br 0.258 0.311 0.305
Br 0.576 0.847 0.117
Br 0.176 0.599 0.617
Br 0.586 0.296 0.822
Br 0.872 0.491 0.778
Br 0.042 0.571 0.328
Br 0.588 0.425 0.173
Br 0.240 0.644 0.130
Br 0.146 0.290 0.017
Br 0.109 0.996 0.995
Br 0.153 0.722 0.958
Br 0.395 0.971 0.474
Br 0.578 0.740 0.776
Br 0.288 0.337 0.607
Br 0.769 0.169 0.153
Br 0.006 0.826 0.324
Br 0.298 0.028 0.294
Br 0.605 0.036 0.793
Br 0.969 0.858 0.639
Br 0.984 0.137 0.637
Br 0.509 0.714 0.487
Br 0.716 0.457 0.460
Br 0.873 0.196 0.458
Cu has 4 Br at 2.39–2.45 Å; B has 3 Br at 1.89–1.90 Å; Pb has 6 Br at 2.87–3.26 Å.

The lowest states of the two searches for Cu2BPb2Br11, in the potential:
group  atoms  Å³/atom  meV/atom
P1        16    28.91       0.0
P1        16    28.63       2.0
P1        32    29.08       4.2
P1        32    29.59       4.9
P1        16    31.70       5.0
P1        16    29.19       5.1
P1        16    29.55       5.3
P1        16    28.88       5.8
P1        32    29.09       6.9
P1        32    28.88       7.6
P1        16    29.23       7.8
P1        16    30.20       8.6

The lowest of them:
P1; a 4.124, b 10.937, c 11.144, α 67.7, β 84.3, γ 86.3
Cu 0.333 0.592 0.857
Cu 0.594 0.690 0.098
B 0.957 0.071 0.442
Pb 0.964 0.131 0.915
Pb 0.988 0.501 0.565
Br 0.141 0.016 0.605
Br 0.889 0.945 0.370
Br 0.851 0.251 0.351
Br 0.501 0.282 0.671
Br 0.273 0.516 0.090
Br 0.417 0.151 0.079
Br 0.930 0.436 0.859
Br 0.647 0.770 0.863
Br 0.418 0.678 0.623
Br 0.982 0.847 0.096
Br 0.540 0.592 0.335
Cu has 4 Br at 2.40–2.45 Å; B has 3 Br at 1.89–1.90 Å; Pb has 6 or 7 Br at 2.81–3.31 Å.

The lowest states of the two searches for CuBPb2Br9, in the potential:
group  atoms  Å³/atom  meV/atom
P1        26    31.44       0.0
P1        13    31.65       0.4
P1        26    31.58       0.5
P1        52    31.51       0.5
P1        13    31.37       0.5
P1        13    31.69       0.6
P1        26    31.41       0.6
P-1       26    31.24       0.7
P1        26    31.56       0.7
P1        13    31.55       0.8
P1        13    31.56       2.0
P1        13    31.79       2.0

The lowest of them:
P1; a 6.910, b 7.286, c 18.712, α 80.3, β 87.5, γ 61.8
Cu 0.394 0.362 0.500
Cu 0.539 0.010 0.998
B 0.973 0.847 0.249
B 0.779 0.201 0.750
Pb 0.215 0.650 0.026
Pb 0.075 0.006 0.527
Pb 0.871 0.366 0.971
Pb 0.721 0.719 0.472
Br 0.618 0.204 0.078
Br 0.104 0.554 0.580
Br 0.299 0.769 0.413
Br 0.463 0.813 0.918
Br 0.854 0.977 0.926
Br 0.132 0.331 0.424
Br 0.496 0.947 0.587
Br 0.833 0.595 0.087
Br 0.239 0.609 0.231
Br 0.754 0.459 0.770
Br 0.960 0.113 0.244
Br 0.529 0.160 0.749
Br 0.247 0.424 0.910
Br 0.685 0.169 0.420
Br 0.659 0.393 0.572
Br 0.233 0.038 0.072
Br 0.719 0.813 0.272
Br 0.061 0.984 0.731
Cu has 4 or 5 Br at 2.43–2.91 Å; B has 3 Br at 1.89–1.91 Å; Pb has 6 Br at 2.87–3.19 Å.

The lowest states of the two searches for Cu2BPbBr9, in the potential:
group  atoms  Å³/atom  meV/atom
P1        26    28.73       0.0
P1        26    28.69       0.0
P1        26    28.99       0.3
P1        26    28.75       0.3
P1        26    28.73       0.3
P1        26    29.00       0.3
P1        52    30.42       3.1
P1        52    30.42       3.2
P1        26    29.32       5.6
P1        52    29.46       6.0
P1        26    29.43       6.2
P1        26    29.46       6.5

The lowest of them:
P1; a 6.197, b 6.343, c 20.834, α 97.2, β 92.6, γ 112.5
Cu 0.680 0.735 0.876
Cu 0.625 0.366 0.438
Cu 0.956 0.029 0.437
Cu 0.287 0.695 0.436
B 0.578 0.180 0.170
B 0.414 0.183 0.675
Pb 0.897 0.712 0.097
Pb 0.081 0.375 0.917
Br 0.885 0.005 0.809
Br 0.546 0.356 0.909
Br 0.305 0.690 0.830
Br 0.212 0.937 0.364
Br 0.545 0.604 0.365
Br 0.884 0.274 0.367
Br 0.251 0.158 0.185
Br 0.824 0.483 0.217
Br 0.628 0.923 0.205
Br 0.696 0.452 0.697
Br 0.423 0.886 0.665
Br 0.126 0.216 0.662
Br 0.698 0.121 0.509
Br 0.366 0.457 0.509
Br 0.029 0.785 0.508
Br 0.250 0.562 0.063
Br 0.986 0.902 0.966
Br 0.615 0.174 0.073
Cu has 4 Br at 2.37–2.43 Å; B has 3 or 4 Br at 1.89–2.04 Å; Pb has 6 Br at 2.78–3.31 Å.

The lowest states of the two searches for CuB2PbBr10, in the potential:
group  atoms  Å³/atom  meV/atom
P-1       28    29.90       0.0
P1        28    29.90       0.0
P1        28    29.81       0.3
P1        28    29.82       0.3
P1        56    29.71       0.6
P1        28    29.84       1.0
P-1       28    29.71       1.1
P1        28    29.93       1.2
P1        28    29.93       1.2
P1        28    29.92       1.3
P1        28    29.94       1.3
P1        28    30.21       1.6

The lowest of them:
P1; a 4.113, b 13.599, c 15.336, α 100.6, β 96.1, γ 91.6
Cu 0.185 0.631 0.013
Cu 0.490 0.861 0.989
B 0.986 0.864 0.372
B 0.858 0.153 0.643
B 0.818 0.339 0.359
B 0.692 0.629 0.630
Pb 0.618 0.397 0.046
Pb 0.057 0.095 0.956
Br 0.116 0.868 0.495
Br 0.610 0.127 0.530
Br 0.736 0.752 0.302
Br 0.008 0.285 0.697
Br 0.101 0.973 0.318
Br 0.955 0.045 0.704
Br 0.169 0.801 0.092
Br 0.549 0.225 0.892
Br 0.604 0.023 0.085
Br 0.519 0.929 0.858
Br 0.067 0.366 0.472
Br 0.561 0.626 0.507
Br 0.671 0.207 0.305
Br 0.942 0.741 0.700
Br 0.717 0.447 0.298
Br 0.578 0.519 0.683
Br 0.125 0.267 0.109
Br 0.505 0.691 0.910
Br 0.156 0.563 0.144
Br 0.070 0.469 0.917
Cu has 4 Br at 2.39–2.42 Å; B has 3 Br at 1.89–1.90 Å; Pb has 7 Br at 2.97–3.25 Å.
